# A search for spin spirals for F2-1: CrGaPRu3O9

Its self-consistent runs. A gap that is reported also takes in k-points off these meshes
| Program | Functional | Cutoff (eV) | Cell | Å³/atom | k-points | Energy (eV) | Band edges on its mesh (eV) | Pressure (GPa) | Largest force (eV/Å) |
| --- | --- | --- | --- | --- | --- | --- | --- | --- | --- |
| Our DFT code | r2scan+rvv10 (spin) | 500 | Ga4Cr4Ru12P4O36 | 10.643 | 61 | −122848.20968 | 12.3898 12.8444 | −0.238 | 0.1597 |
| Our DFT code | r2scan+rvv10 (spin) | 500 | Ga4Cr4Ru12P4O36 | 10.643 | 61 | −122848.19443 | 12.3888 12.8231 | −0.234 | 0.1756 |
| Our DFT code | r2scan+rvv10 (spin) | 500 | Ga4Cr4Ru12P4O36 | 10.643 | 61 | −122848.17936 | 12.3962 12.7914 | −0.232 | 0.1516 |
| Our DFT code | r2scan+rvv10 (spin) | 500 | Ga4Cr4Ru12P4O36 | 10.643 | 61 | −122848.18039 | 12.3878 12.8055 | −0.224 | 0.1568 |
| Our DFT code | r2scan+rvv10 (spin) | 500 | Ga4Cr4Ru12P4O36 | 10.643 | 61 | −122848.18282 |  | −0.238 | 0.1528 |
| Our DFT code | r2scan+rvv10 (spin) | 500 | Ga4Cr4Ru12P4O36 | 10.643 | 61 | −122848.19746 | 12.3914 12.8255 | −0.236 | 0.1784 |
| Our DFT code | r2scan+rvv10 (spin) | 500 | Ga4Cr4Ru12P4O36 | 10.643 | 61 | −122848.19000 | 12.3882 12.8027 | −0.239 | 0.1458 |
| Our DFT code | r2scan+rvv10 (spin) | 500 | Ga4Cr4Ru12P4O36 | 10.643 | 61 | −122848.19081 | 12.3911 12.7921 | −0.227 | 0.1649 |
| Our DFT code | r2scan+rvv10 (spin) | 500 | Ga4Cr4Ru12P4O36 | 10.643 | 61 | −122848.19760 | 12.3886 12.8224 | −0.230 | 0.1494 |
| Our DFT code | r2scan+rvv10 (spin) | 500 | Ga4Cr4Ru12P4O36 | 10.643 | 61 | −122848.20202 | 12.3853 12.8403 | −0.227 | 0.1530 |
| Our DFT code | r2scan+rvv10 (spin) | 500 | Ga4Cr4Ru12P4O36 | 10.643 | 61 | −122848.20854 | 12.3899 12.8230 | −0.240 | 0.1716 |
| Our DFT code | r2scan+rvv10 (spin) | 500 | Ga4Cr4Ru12P4O36 | 10.643 | 61 | −122848.20005 | 12.3870 12.8076 | −0.245 | 0.1626 |
| Our DFT code | r2scan+rvv10 (spin) | 500 | Ga4Cr4Ru12P4O36 | 10.643 | 61 | −122848.19926 | 12.3869 12.8205 | −0.207 | 0.1481 |
